# Phonons of FeS2 in DFT: V2Fe5Te2S8

Calculated with VASP (r²SCAN+rVV10) and phonopy.

## The displacements

| Run | Atom | Displacement (Å) | Energy above the undisplaced cell (meV) | Restoring force over displacement (eV/Å²) | Electronic steps |
| --- | --- | --- | --- | --- | --- |
| 1 | S 1 | 0.0200 0.0000 0.0000 | 3.08 | 15.229 | 24 |
| 2 | Fe 65 | 0.0200 0.0000 0.0000 | 3.73 | 18.607 | 24 |
| 3 | S 1 | −0.0200 0.0000 0.0000 | 3.06 | 15.235 | 24 |
| 4 | Fe 65 | −0.0200 0.0000 0.0000 | 3.73 | 18.616 | 29 |

## The run that the report quotes

```
DAV:  23    -0.104279546043E+04    0.31409E-04   -0.39240E-04 16320   0.175E-01    0.170E-01
DAV:  24    -0.104279545116E+04    0.92751E-05   -0.17442E-04 13936   0.197E-01    0.148E-01
DAV:  25    -0.104279540404E+04    0.47116E-04   -0.11934E-04 14744   0.184E-01    0.110E-01
DAV:  26    -0.104279538137E+04    0.22675E-04   -0.11505E-04 14168   0.137E-01    0.595E-02
DAV:  27    -0.104279537934E+04    0.20259E-05   -0.36845E-05 10808   0.942E-02    0.434E-02
DAV:  28    -0.104279538326E+04   -0.39166E-05   -0.22110E-05  9576   0.378E-02    0.309E-02
DAV:  29    -0.104279538548E+04   -0.22247E-05   -0.43331E-06  6504   0.386E-02
   1 F= -.10427954E+04 E0= -.10427954E+04  d E =-.152867E-69
```

```
  FREE ENERGIE OF THE ION-ELECTRON SYSTEM (eV)
  ---------------------------------------------------
  free  energy   TOTEN  =     -1042.79538548 eV

  energy  without entropy=    -1042.79538548  energy(sigma->0) =    -1042.79538548
 POSITION                                       TOTAL-FORCE (eV/Angst)
 -----------------------------------------------------------------------------------
      2.07219      0.62157      4.76595        -0.001206     -0.000945     -0.001001
      7.45971      0.62157      4.76595         0.001249      0.002323     -0.004574
      2.07219      6.00908      4.76595        -0.001433      0.002336      0.001438
      7.45971      6.00908      4.76595        -0.000443      0.000913     -0.001863
      2.07219      0.62157     10.15346        -0.001387     -0.000430     -0.001493
      7.45971      0.62157     10.15346        -0.000837      0.002233     -0.001098
      2.07219      6.00908     10.15346        -0.001868      0.001593     -0.000958
      7.45971      6.00908     10.15346        -0.000350      0.000903     -0.000030
      0.62157      4.76595      2.07219        -0.055410      0.000745      0.001227
      6.00908      4.76595      2.07219         0.002414     -0.003115     -0.001884
      0.62157     10.15346      2.07219         0.005640      0.005669     -0.008283
      6.00908     10.15346      2.07219         0.002565      0.000981     -0.001364
      0.62157      4.76595      7.45971        -0.000045     -0.000759     -0.000717
      6.00908      4.76595      7.45971         0.001058     -0.001615     -0.000589
      0.62157     10.15346      7.45971        -0.000107     -0.001596     -0.001132
      6.00908     10.15346      7.45971         0.002188     -0.000939     -0.001008
      4.76595      2.07219      0.62157         0.000078     -0.000591     -0.000252
     10.15346      2.07219      0.62157        -0.059752     -0.003978     -0.004046
      4.76595      7.45971      0.62157        -0.000592     -0.001160      0.001254
     10.15346      7.45971      0.62157        -0.002387     -0.001448      0.000297
      4.76595      2.07219      6.00908        -0.000470     -0.000962      0.004758
     10.15346      2.07219      6.00908         0.001758      0.004081      0.007080
      4.76595      7.45971      6.00908        -0.000844     -0.000979      0.001923
     10.15346      7.45971      6.00908        -0.002364     -0.001148      0.001417
      3.31533      3.31533      3.31533        -0.018693     -0.001163      0.000253
      8.70284      3.31533      3.31533        -0.056877      0.011292      0.004990
      3.31533      8.70284      3.31533         0.002645      0.001573      0.000932
      8.70284      8.70284      3.31533        -0.000907      0.003549      0.000517
      3.31533      3.31533      8.70284         0.002667      0.000962      0.001148
      8.70284      3.31533      8.70284         0.000128      0.000168      0.002874
      3.31533      8.70284      8.70284         0.001418      0.000570      0.001427
      8.70284      8.70284      8.70284         0.000916      0.001482      0.001657
      2.07219      2.07219      2.07219        -0.050581      0.006795      0.000552
      7.45971      2.07219      2.07219        -0.022726     -0.003642     -0.001630
      2.07219      7.45971      2.07219        -0.002148      0.000547     -0.002682
      7.45971      7.45971      2.07219        -0.000957     -0.000823     -0.001483
      2.07219      2.07219      7.45971        -0.002301     -0.001497      0.000813
      7.45971      2.07219      7.45971        -0.000744     -0.001158     -0.000770
      2.07219      7.45971      7.45971        -0.001645     -0.000963     -0.000756
      7.45971      7.45971      7.45971        -0.001272     -0.000913     -0.001426
      0.62157      3.31533      4.76595        -0.056968     -0.000572     -0.005366
      6.00908      3.31533      4.76595         0.002552      0.001434     -0.002501
      0.62157      8.70284      4.76595         0.000632      0.001157     -0.000592
      6.00908      8.70284      4.76595         0.002148      0.001122     -0.001801
      0.62157      3.31533     10.15346         0.004434      0.006700      0.004729
      6.00908      3.31533     10.15346         0.001283      0.001034      0.001341
      0.62157      8.70284     10.15346         0.000029      0.001664     -0.001308
      6.00908      8.70284     10.15346         0.001973      0.001335     -0.001031
      4.76595      0.62157      3.31533        -0.000298     -0.000314      0.000314
     10.15346      0.62157      3.31533        -0.059328      0.002752      0.003926
      4.76595      6.00908      3.31533         0.000132      0.004020      0.000520
     10.15346      6.00908      3.31533         0.002710      0.006124     -0.004728
      4.76595      0.62157      8.70284        -0.000339      0.001921      0.001475
     10.15346      0.62157      8.70284        -0.002302      0.001343      0.002022
      4.76595      6.00908      8.70284        -0.000496      0.001274      0.001135
     10.15346      6.00908      8.70284        -0.001697      0.001106      0.001139
      3.31533      4.76595      0.62157         0.003539     -0.000079     -0.002333
      8.70284      4.76595      0.62157         0.001153     -0.003584      0.001776
      3.31533     10.15346      0.62157         0.001754     -0.001268      0.000622
      8.70284     10.15346      0.62157         0.001281      0.000350      0.003264
      3.31533      4.76595      6.00908         0.001580      0.000034      0.001708
      8.70284      4.76595      6.00908         0.001490     -0.002999      0.000159
      3.31533     10.15346      6.00908         0.002438     -0.001769      0.002096
      8.70284     10.15346      6.00908         0.000192     -0.000838      0.001673
     10.75503      2.69376      2.69376         0.372315     -0.013807      0.013425
      5.38752      2.69376      2.69376        -0.010601     -0.003140     -0.004338
      0.00000      8.08127      2.69376        -0.002485      0.004480      0.004605
      5.38752      8.08127      2.69376        -0.001453      0.000753      0.000414
      0.00000      2.69376      8.08127        -0.001515     -0.004395      0.002540
      5.38752      2.69376      8.08127        -0.001414     -0.000355     -0.000430
      0.00000      8.08127      8.08127         0.000123     -0.000291     -0.000056
      5.38752      8.08127      8.08127        -0.000114      0.000173      0.000026
      2.69376      2.69376      0.00000        -0.001621      0.000644      0.000290
      8.08127      2.69376      0.00000        -0.002461     -0.002186     -0.015515
      2.69376      8.08127      0.00000         0.000765     -0.000602     -0.000265
      8.08127      8.08127      0.00000        -0.000130      0.000775     -0.000815
      2.69376      2.69376      5.38752        -0.001944     -0.001987     -0.014621
      8.08127      2.69376      5.38752        -0.002634      0.000451      0.001098
      2.69376      8.08127      5.38752         0.000553      0.000480     -0.000253
      8.08127      8.08127      5.38752        -0.000275      0.000024      0.000280
      2.69376      0.00000      2.69376        -0.002165      0.000587      0.000481
      8.08127      0.00000      2.69376        -0.003298     -0.015584      0.004287
      2.69376      5.38752      2.69376        -0.002410     -0.014635      0.004124
      8.08127      5.38752      2.69376        -0.002828      0.000757      0.000453
      2.69376      0.00000      8.08127         0.000838      0.000138     -0.000957
      8.08127      0.00000      8.08127        -0.000092     -0.000290      0.000029
      2.69376      5.38752      8.08127         0.000445     -0.000646      0.000345
      8.08127      5.38752      8.08127         0.000032      0.000117     -0.000923
      0.00000      0.00000      0.00000         0.006343      0.000251      0.001652
      5.38752      0.00000      0.00000        -0.002014     -0.000939     -0.000658
      0.00000      5.38752      0.00000         0.006851      0.004209     -0.001185
      5.38752      5.38752      0.00000        -0.002234      0.000235     -0.000113
      0.00000      0.00000      5.38752         0.006454      0.004287     -0.000615
      5.38752      0.00000      5.38752        -0.001621     -0.000076      0.000779
      0.00000      5.38752      5.38752         0.006515      0.000569      0.002457
      5.38752      5.38752      5.38752        -0.002190     -0.000834     -0.000294
 -----------------------------------------------------------------------------------
    total drift:                                0.000304     -0.000001     -0.000261
```

## Frequencies at the wave vectors that the supercell holds, in THz

(0.000, 0.500, 0.000): 4.28 4.28 4.44 4.44 7.15 7.15 7.93 7.93 8.05 8.05 8.67 8.67 9.37 9.37 9.62 9.62 10.21 10.21 10.57 10.57 11.07 11.07 11.12 11.12 11.70 11.70 11.83 11.83 12.41 12.41 12.71 12.71 13.06 13.06 13.63 13.63

(0.000, 0.500, 0.500): 6.11 6.11 6.11 6.11 7.02 7.02 7.02 7.02 8.36 8.36 8.36 8.36 9.11 9.11 9.11 9.11 10.29 10.29 10.29 10.29 10.91 10.91 10.91 10.91 11.62 11.62 11.62 11.62 12.49 12.49 12.49 12.49 13.64 13.64 13.64 13.64

(0.500, 0.500, 0.500): 7.23 7.23 7.23 7.23 7.26 7.26 7.26 7.26 7.92 7.92 7.92 7.92 9.10 9.10 9.10 9.10 9.41 9.41 9.41 9.41 11.56 11.56 11.56 11.56 11.79 11.79 11.79 11.79 11.88 11.88 11.88 11.88 13.85 13.85 13.85 13.85

Further known sources of error: the electrons' incomplete convergence.
